# The insertion of one atom for F1-1: Zn4Cu5Si2

Its self-consistent runs, the preliminary ones and those for corrections included. Energies and band edges depend on the cutoff and k-points, and different programs and functionals share no zero
| Program | Functional | Cutoff (eV) | Cell | Å³/atom | k-points | Energy (eV) | Pressure (GPa) | Largest force (eV/Å) |
| --- | --- | --- | --- | --- | --- | --- | --- | --- |
| Our DFT code | r2scan+rvv10 | 500 | Cu10Zn8Si4Ni1 | 12.339 | 38 | −101299.01884 | 0.236 | 0.5425 |
| Our DFT code | r2scan+rvv10 (spin) | 500 | Cu10Zn8Si4Ni1 | 12.339 | 38 | −101299.01884 | 0.236 | 0.5425 |
| Our DFT code | r2scan+rvv10 | 500 | Cu10Zn8Si4Ni1 | 12.332 | 38 | −101299.11132 | −0.002 | 0.0024 |
| Our DFT code | r2scan+rvv10 | 500 | Cu10Zn8Si4Ni1 | 12.332 | 101 | −101299.11502 | −0.017 | 0.0305 |
| Our DFT code | r2scan+rvv10 | 500 | Cu10Zn8Si4 | 12.656 | 24 | −95454.11057 | −0.008 | 0.0015 |
| Our DFT code | r2scan+rvv10 | 500 | Cu10Zn8Si4 | 12.656 | 63 | −95454.12146 | 0.007 | 0.0276 |
| Our DFT code | r2scan+rvv10 (spin) | 500 | Cu16Si4 | 11.700 | 8 | −108639.42972 | −1.925 | 0.1192 |
| Our DFT code | r2scan+rvv10 | 500 | Cu16Si4 | 11.569 | 8 | −108639.45345 | −0.100 | 0.0096 |
| Our DFT code | r2scan+rvv10 (spin) | 420 | Cu16Si4 | 11.569 | 15 | −108639.38048 | −0.074 | 0.0185 |
| Our DFT code | r2scan+rvv10 | 420 | Cu16Si4 | 11.569 | 15 | −108639.38048 | −0.076 | 0.0185 |
| Our DFT code | r2scan+rvv10 | 500 | Cu16Si4 | 11.569 | 35 | −108639.40879 | −0.131 | 0.0222 |
| Our DFT code | r2scan+rvv10 (spin) | 500 | Zn16Cu10 | 12.811 | 4 | −119498.45039 | −1.543 | 0.0588 |
| Our DFT code | r2scan+rvv10 | 500 | Zn16Cu10 | 12.684 | 8 | −119498.17539 | −0.209 | 0.0106 |
| Our DFT code | r2scan+rvv10 (spin) | 420 | Zn16Cu10 | 12.684 | 10 | −119498.12763 | −0.273 | 0.0350 |
| Our DFT code | r2scan+rvv10 | 420 | Zn16Cu10 | 12.684 | 10 | −119498.12763 | −0.271 | 0.0350 |
| Our DFT code | r2scan+rvv10 | 500 | Zn16Cu10 | 12.684 | 20 | −119498.47073 | −0.424 | 0.0275 |
| Our DFT code | r2scan+rvv10 (spin) | 500 | Zn2Si10Ni6 | 13.090 | 13 | −48107.81885 | −0.679 | 0.0957 |
| Our DFT code | r2scan+rvv10 | 500 | Zn2Si10Ni6 | 13.010 | 23 | −48107.85946 | −0.003 | 0.0087 |
| Our DFT code | r2scan+rvv10 (spin) | 420 | Zn2Si10Ni6 | 13.010 | 40 | −48107.79432 | 0.078 | 0.0574 |
| Our DFT code | r2scan+rvv10 | 420 | Zn2Si10Ni6 | 13.010 | 40 | −48107.79432 | 0.078 | 0.0573 |
| Our DFT code | r2scan+rvv10 | 500 | Zn2Si10Ni6 | 13.010 | 121 | −48107.85266 | 0.075 | 0.0575 |
